# Phonons of CdF2 in DFT: Cd5Bi6PbO18F6

Calculated with VASP (r²SCAN+rVV10) and phonopy.

## The displacements

| Run | Atom | Displacement (Å) | Energy above the undisplaced cell (meV) | Restoring force over displacement (eV/Å²) | Electronic steps |
| --- | --- | --- | --- | --- | --- |
| 1 | F 1 | 0.0107 0.0053 0.0160 | 1.58 | 5.808 | 9 |
| 2 | Cd 41 | 0.0107 0.0053 0.0160 | 2.26 | 9.203 | 9 |
| 3 | F 1 | −0.0107 −0.0053 −0.0160 | 1.61 | 5.987 | 9 |
| 4 | Cd 41 | −0.0107 −0.0053 −0.0160 | 2.26 | 9.204 | 9 |

## The run that the report quotes

```
DAV:   3    -0.658284206822E+03    0.12899E-01   -0.14725E-01   864   0.121E+00    0.642E-01
DAV:   4    -0.658281652374E+03    0.25544E-02   -0.13383E-02   952   0.566E-01    0.281E-01
DAV:   5    -0.658281481200E+03    0.17117E-03   -0.16054E-03   808   0.183E-01    0.824E-02
DAV:   6    -0.658281526534E+03   -0.45334E-04   -0.15154E-04   952   0.592E-02    0.201E-02
DAV:   7    -0.658281535353E+03   -0.88194E-05   -0.48196E-05   928   0.395E-02    0.183E-02
DAV:   8    -0.658281538665E+03   -0.33122E-05   -0.33453E-06   424   0.112E-02    0.423E-03
DAV:   9    -0.658281538304E+03    0.36163E-06   -0.15256E-06   384   0.107E-02
   1 F= -.65828154E+03 E0= -.65828154E+03  d E =-.432744E-13
```

```
  FREE ENERGIE OF THE ION-ELECTRON SYSTEM (eV)
  ---------------------------------------------------
  free  energy   TOTEN  =      -658.28153830 eV

  energy  without entropy=     -658.28153830  energy(sigma->0) =     -658.28153830
 POSITION                                       TOTAL-FORCE (eV/Angst)
 -----------------------------------------------------------------------------------
     -4.02557      4.02557      9.39300        -0.018716     -0.015861     -0.021931
      1.34186      4.02557      4.02557         0.002465      0.001235      0.003073
      1.34186      6.70929      6.70929         0.000625     -0.005410     -0.001640
     -4.02557      6.70929      1.34186         0.000310     -0.001090      0.005620
     -4.02557      9.39300      4.02557         0.007560      0.001132      0.000090
      1.34186      4.02557      9.39300        -0.000788     -0.000384     -0.001110
     -1.34186      4.02557     12.07671         0.002532      0.002340      0.009347
     -1.34186      6.70929     14.76043        -0.016334      0.007470     -0.020037
     -1.34186      4.02557      1.34186        -0.001805      0.002630     -0.001663
     -1.34186      6.70929      4.02557         0.000482      0.007165     -0.000219
     -1.34186      9.39300      6.70929        -0.006244     -0.003117     -0.010158
     -1.34186      1.34186      4.02557        -0.002562      0.000336      0.003137
     -4.02557     12.07671     12.07671        -0.001180     -0.008097     -0.014705
     -6.70928      9.39300      6.70929         0.005260     -0.002347     -0.001422
     -4.02557      9.39300      9.39300        -0.000989      0.002318      0.000926
     -1.34186      6.70929      9.39300         0.001232      0.001144      0.001184
     -6.70929      6.70929      4.02557         0.000301     -0.001340      0.000950
     -4.02557      4.02557      4.02557        -0.001703     -0.000504      0.000700
     -4.02557      6.70929      6.70929        -0.000678      0.000830     -0.003629
     -1.34186      4.02557      6.70928         0.001496     -0.000315     -0.002544
     -1.34186      6.70928     12.07671         0.000246     -0.001686      0.006328
     -6.70929      6.70929      6.70929         0.000573     -0.005496     -0.000751
     -6.70929      9.39300      9.39300         0.002424      0.001640      0.004106
     -1.34186      9.39300      4.02557        -0.022382     -0.019454     -0.024859
     -1.34186      1.34186      1.34186        -0.001643     -0.008042     -0.013290
     -1.34186      4.02557      4.02557        -0.000961      0.001807      0.001612
     -4.02557      4.02557      6.70928        -0.006398     -0.002835     -0.008886
     -4.02557      6.70929      9.39300         0.000388      0.007215      0.000271
     -4.02557      9.39300     12.07671        -0.001926      0.002284     -0.000396
     -4.02557      6.70928     -1.34186        -0.014872      0.005291     -0.018040
      1.34186      1.34186      4.02557         0.002528      0.002216      0.010165
      1.34186      4.02557      6.70928         0.005238     -0.002038     -0.000417
     -1.34186      4.02557      9.39300         0.007416      0.000800      0.001430
      1.34186      4.02557     12.07671        -0.002679      0.000220      0.003997
     -6.70929      9.39300      4.02557        -0.000799     -0.000288     -0.000630
     -4.02557      6.70929      4.02557         0.001168      0.000894      0.002458
     -4.02557      9.39300      6.70929         0.001393     -0.000819     -0.001870
     -1.34186      6.70929      6.70929        -0.000704      0.000651     -0.002764
     -1.34186      9.39300      9.39300        -0.001708     -0.000153      0.001795
      1.34186      6.70929      9.39300         0.000223     -0.001242      0.001415
      5.35674      2.67837      8.03511         0.097929      0.049383      0.147835
     -0.00000      2.68371      2.68371         0.006964     -0.015608     -0.015643
      0.00000      5.36743      5.36743        -0.000600     -0.001101      0.000787
     -0.00000      8.05114      8.05114         0.007059      0.009489     -0.004029
     -5.36743      8.05114      2.68371        -0.000622     -0.001263     -0.006885
      0.00000      2.68371      8.05114        -0.006224      0.001496      0.004441
     -8.05114     10.73486      8.05114        -0.021197      0.002311     -0.021907
      2.68371      2.68371      5.36743        -0.021475      0.002166     -0.020646
      2.68371      5.36743      8.05114        -0.002636      0.006171      0.011537
     -2.68371      5.36743      2.68371        -0.000913     -0.001615     -0.004728
     -2.68371      8.05114      5.36743        -0.011021     -0.011348      0.012692
     -2.68371     10.73486      8.05114         0.007694      0.003209     -0.003079
     -5.36743     10.73486     10.73486         0.007180     -0.017383     -0.016024
     -8.05114      8.05114      5.36743        -0.002717      0.007789      0.011706
     -5.36743      8.05114      8.05114        -0.000540     -0.001418      0.002334
     -2.68371      5.36743      8.05114        -0.010971     -0.012786      0.012216
     -2.68371      8.05114     10.73486        -0.000911     -0.001575     -0.004731
     -0.00000      5.36743     10.73486        -0.000526      0.000308     -0.006666
     -5.36743      5.36743      5.36743         0.007099      0.009757     -0.005479
     -2.68371      2.68371      5.36743         0.007639      0.002917     -0.001376
 -----------------------------------------------------------------------------------
    total drift:                                0.000117      0.000253      0.000849
```

## Frequencies at the wave vectors that the supercell holds, in THz

(−0.400, −0.300, −0.100): 2.48 2.57 4.91 5.64 6.63 6.72 10.16 10.59 12.00

(−0.300, 0.150, 0.050): 2.59 2.83 4.90 6.41 7.84 8.58 9.14 9.97 11.41

(0.400, −0.200, −0.400): 3.25 3.71 4.85 4.97 5.12 7.98 9.38 11.07 12.02

(−0.000, 0.500, 0.500): 3.35 3.35 3.42 4.60 4.60 5.95 10.91 10.91 12.46

(0.500, −0.250, 0.250): 3.47 4.05 4.20 4.74 4.74 8.72 8.72 11.25 12.10

Further known sources of error: the phonons' missing dipole–dipole term.
